# The study of a defect in HSE06 for S1: Nb5Ag3Cl28

Its self-consistent runs, the preliminary ones and those for corrections included. Energies and band edges depend on the cutoff and k-points, and different programs and functionals share no zero. A gap that is reported also takes in k-points off these meshes
| Program | Functional | Cutoff (eV) | Cell | Å³/atom | k-points | Energy (eV) | Band edges on its mesh (eV) | Pressure (GPa) | Largest force (eV/Å) |
| --- | --- | --- | --- | --- | --- | --- | --- | --- | --- |
| Our DFT code | r2scan+rvv10 | 500 | Ag3Nb5Cl28 | 25.504 | 7 | −75986.77724 | 3.2308 4.8816 | −0.051 | 0.0404 |
| Our DFT code | r2scan+rvv10 | 500 | Ag3Nb5Cl28 | 25.455 | 7 | −75986.78264 | 3.2548 4.8846 | 0.000 | 0.0016 |
| Our DFT code | r2scan+rvv10 | 500 | Ag3Nb5Cl28 | 25.455 | 26 | −75986.78270 | 3.2458 4.8730 | 0.001 | 0.0017 |
| Our DFT code | r2scan (the frozen core as stored) | 500 | Ag3Nb5Cl28 | 25.455 | 7 | −76017.54216 | 3.2558 4.8876 | 0.786 | 0.0456 |
| Our DFT code | r2scan (the frozen core as stored) | 500 | Ag3Nb5Cl28 | 25.455 | 26 | −76017.54222 | 3.2469 4.8767 | 0.786 | 0.0456 |
| Our DFT code | r2scan (the frozen core as stored) | 500 | Ag3Nb5Cl28 | 25.455 | 26 | −76017.54222 | 3.2469 4.8767 |  |  |
| Our DFT code | hse06 (the frozen core as stored) | 500 | Ag3Nb5Cl28 | 25.455 | 4 | −75838.42036 | 2.6458 5.1730 |  |  |
| Our DFT code | r2scan (the frozen core as stored) | 500 | Ag3Nb5Cl28 | 25.455 | 14 | −76017.54222 | 3.2573 4.8767 | 0.786 | 0.0456 |
| VASP | r2scan | 330 | Ag3Nb5Cl28 | 25.455 | 14 | −404.07737 |  | 1.418 | 0.2122 |
| VASP | r2scan+rvv10 | 330 | Ag3Nb5Cl28 | 25.455 | 14 | −396.04170 |  | 0.657 | 0.2522 |
| Our DFT code | r2scan | 500 | Ag3Nb5Cl28 | 25.455 | 7 | −76017.55813 | 3.2620 4.8941 | 0.821 | 0.0365 |
| Our DFT code | r2scan | 500 | Ag3Nb5Cl28 | 25.455 | 26 | −76017.55818 | 3.2530 4.8831 | 0.821 | 0.0365 |
| Our DFT code | r2scan | 500 | Ag3Nb5Cl28 | 25.455 | 7 | −76017.55813 | 3.2620 4.8941 |  |  |
| Our DFT code | r2scan | 500 | Ag3Nb5Cl28 | 25.455 | 10 | −76017.55812 | 3.2620 4.8832 |  |  |

Its other runs
| Program | Run | Functional | Cutoff or basis | Atoms | k-mesh | Charge | Energy (eV) | Levels round the gap (eV) |
| --- | --- | --- | --- | --- | --- | --- | --- | --- |
| VASP | supercell | pbesol | 300 eV | 72 | one point |  | −317.06890 | 0.902 0.927 2.223 2.227 |
| VASP | supercell | pbesol | 300 eV | 71 | one point | +1 | −315.17626 | 0.904 0.967 1.673 1.851 |
| VASP | supercell | pbesol | 300 eV | 71 | one point | +1 | −315.28417 | 0.902 0.942 1.663 1.927 |
| VASP | supercell | pbesol | 300 eV | 71 | one point | +1 | −315.42159 | 0.800 0.835 2.159 2.212 |
| VASP | supercell | pbesol | 300 eV | 71 | one point | -1 | −310.94622 | 0.820 2.293 2.323 2.342 |
| VASP | supercell | pbesol | 300 eV | 71 | one point | -1 | −310.93619 | 0.820 2.295 2.322 2.342 |
| VASP | supercell | pbesol | 300 eV | 71 | one point | -1 | −310.94971 | 0.817 2.288 2.318 2.338 |
| VASP | supercell | pbesol | 300 eV | 71 | one point |  | −313.25017 | 0.821 2.188 2.228 2.234; 0.783 0.822 2.291 2.309 |
| VASP | supercell | pbesol | 300 eV | 71 | one point |  | −313.25426 | 0.825 2.188 2.230 2.234; 0.782 0.826 2.292 2.310 |
| VASP | supercell | r2scan+rvv10 | 330 eV | 72 | one point |  | −792.11455 | 0.582 0.596 2.177 2.184 |
| VASP | supercell | r2scan+rvv10 | 330 eV | 71 | one point | +1 | −786.06603 | 0.484 0.552 2.120 2.159 |
| VASP | supercell | r2scan+rvv10 | 330 eV | 71 | one point |  | −783.96709 | 0.529 2.077 2.123 2.128; 0.460 0.528 2.243 2.274 |
| VASP | supercell distorted for a carrier | pbesol | 300 eV | 71 | one point | +1 | −315.24857 | 0.801 0.863 1.827 1.972 |
| VASP | supercell distorted for a carrier | r2scan+rvv10 | 330 eV | 71 | one point | +1 | −785.84096 | 0.492 0.577 1.702 1.825 |
| VASP | supercell | pbesol | 300 eV | 71 | one point | +1 | −315.42820 | 0.803 0.839 2.157 2.215 |
| VASP | supercell | pbesol | 300 eV | 72 | one point |  | −317.06298 | 0.911 0.936 2.216 2.230 |
| VASP | supercell | hse06 | 330 eV | 71 | one point | +1 | −362.67362 | −0.161 −0.080 2.350 2.409 |
| VASP | supercell | hse06 | 330 eV | 72 | one point |  | −364.89273 | −0.062 −0.033 2.424 2.434 |
| VASP | supercell | hse06 | 330 eV | 71 | one point |  | −360.56256 | −0.005 1.807 2.321 2.332; −0.159 0.018 2.325 2.334 |
